# A search for the first reaction for F1-1: NaInAgHgO2

Its self-consistent runs, the preliminary ones and those for corrections included. Energies and band edges depend on the cutoff and k-points, and different programs and functionals share no zero
| Program | Functional | Cutoff (eV) | Cell | Å³/atom | k-points | Energy (eV) | Pressure (GPa) | Largest force (eV/Å) |
| --- | --- | --- | --- | --- | --- | --- | --- | --- |
| VASP | r2scan+rvv10 (spin) | 500 | Ag6Hg2 | 18.303 | 9 | −209.60367 |  | 0.0257 |
| VASP | r2scan+rvv10 | 600 | Ag6Hg2 | 17.900 | 12 | −210.14718 | 0.044 | 0.0015 |
| VASP | r2scan+rvv10 (spin) | 500 | Ag6Hg2 | 17.900 | 24 | −209.84888 |  | 0.0393 |
| VASP | r2scan+rvv10 | 500 | Ag6Hg2 | 17.900 | 24 | −209.84888 |  | 0.0334 |
| VASP | r2scan+rvv10 | 600 | Ag6Hg2 | 17.900 | 40 | −209.99710 | 0.100 | 0.0469 |
| VASP | r2scan+rvv10 (spin) | 500 | Na1In1O2 | 12.319 | 16 | −44.80788 |  | 0.0044 |
| VASP | r2scan+rvv10 | 600 | Na1In1O2 | 12.191 | 10 | −44.80695 | 0.008 | 0.0066 |
| VASP | r2scan+rvv10 | 600 | Na1In1O2 | 12.191 | 58 | −44.80819 | 0.013 | 0.0074 |
| VASP | r2scan+rvv10 | 600 | C1O2 | 650.000 | 1 | −25.19197 | −0.000 | 0.0070 |
| VASP | r2scan+rvv10 | 600 | C1O2 | 650.000 | 1 | −25.19197 | −0.000 | 0.0072 |
| VASP | r2scan+rvv10 (spin) | 500 | C4O8 | 17.268 | 4 | −101.83379 |  | 0.3835 |
| VASP | r2scan+rvv10 | 600 | C4O8 | 13.412 | 4 | −102.13509 | −0.075 | 0.0238 |
| VASP | r2scan+rvv10 | 600 | C4O8 | 13.446 | 4 | −102.13466 | −0.008 | 0.0006 |
| VASP | r2scan+rvv10 | 600 | C4O8 | 13.446 | 15 | −102.13500 | −0.185 | 0.0004 |
| VASP | r2scan+rvv10 (spin) | 500 | C4O8 | 14.733 | 6 | −102.00402 |  | 0.3249 |
| VASP | r2scan+rvv10 | 600 | C4O8 | 13.441 | 4 | −102.13432 | −0.038 | 0.0099 |
| VASP | r2scan+rvv10 | 600 | C4O8 | 13.441 | 15 | −102.13514 | −0.208 | 0.0097 |
| VASP | r2scan+rvv10 (spin) | 500 | C2O4 | 14.759 | 18 | −50.96311 |  | 0.3321 |
| VASP | r2scan+rvv10 | 600 | C2O4 | 13.429 | 15 | −51.01568 | −0.078 | 0.0307 |
| VASP | r2scan+rvv10 | 600 | C2O4 | 13.429 | 60 | −51.01582 | −0.233 | 0.0301 |
| VASP | r2scan+rvv10 (spin) | 500 | In16O24 | 13.093 | 4 | −570.43758 |  | 0.0326 |
| VASP | r2scan+rvv10 | 600 | In16O24 | 13.003 | 3 | −570.41631 | 0.024 | 0.0049 |
| VASP | r2scan+rvv10 | 600 | In16O24 | 13.003 | 8 | −570.43170 | 0.063 | 0.0039 |
| VASP | r2scan+rvv10 (spin) | 500 | Na4C2O6 | 11.237 | 13 | −90.43415 |  | 0.2611 |
| VASP | r2scan+rvv10 | 600 | Na4C2O6 | 10.915 | 9 | −90.47378 | −0.027 | 0.0217 |
| VASP | r2scan+rvv10 | 600 | Na4C2O6 | 10.915 | 55 | −90.47395 | −0.055 | 0.0211 |
| VASP | r2scan+rvv10 (spin) | 500 | Ag8Hg3 | 18.449 | 12 | −296.10036 |  | 0.0938 |
| VASP | r2scan+rvv10 | 600 | Ag8Hg3 | 17.993 | 18 | −296.23884 | −0.061 | 0.0086 |
| VASP | r2scan+rvv10 (spin) | 500 | Ag8Hg3 | 17.993 | 41 | −295.89246 |  | 0.0795 |
| VASP | r2scan+rvv10 | 500 | Ag8Hg3 | 17.993 | 41 | −295.89245 |  | 0.0801 |
| VASP | r2scan+rvv10 | 600 | Ag8Hg3 | 17.993 | 69 | −296.16126 | 0.293 | 0.0738 |
| VASP | r2scan+rvv10 | 600 | Ag8Hg3 | 18.036 | 69 | −296.21781 | 0.015 | 0.0022 |
| VASP | r2scan+rvv10 (spin) | 500 | Ag4Hg1 | 18.189 | 11 | −123.69306 |  | 0.0920 |
| VASP | r2scan+rvv10 | 600 | Ag4Hg1 | 17.770 | 18 | −123.72360 | 0.009 | 0.0055 |
| VASP | r2scan+rvv10 (spin) | 500 | Ag4Hg1 | 17.770 | 42 | −123.62653 |  | 0.0154 |
| VASP | r2scan+rvv10 | 500 | Ag4Hg1 | 17.770 | 42 | −123.62653 |  | 0.0163 |
| VASP | r2scan+rvv10 | 600 | Ag4Hg1 | 17.770 | 75 | −123.74659 | −0.081 | 0.0126 |
| VASP | r2scan+rvv10 (spin) | 500 | Ag8Hg1 | 17.832 | 9 | −198.20646 |  | 0.0385 |
| VASP | r2scan+rvv10 | 600 | Ag8Hg1 | 17.386 | 11 | −198.83191 | 0.036 | 0.0005 |
| VASP | r2scan+rvv10 (spin) | 500 | Ag8Hg1 | 17.386 | 26 | −198.59508 |  | 0.0530 |
| VASP | r2scan+rvv10 | 500 | Ag8Hg1 | 17.386 | 26 | −198.59508 |  | 0.0502 |
| VASP | r2scan+rvv10 | 600 | Ag8Hg1 | 17.386 | 42 | −198.79033 | 0.058 | 0.0717 |
